# A search for the full decomposition for F1-1: FeCuNiO3

Its self-consistent runs, the preliminary ones and those for corrections included. Energies and band edges depend on the program, functional, cutoff and k-points
| Program | Functional | Cutoff (eV) | Cell | Å³/atom | k-points | Energy (eV) | Pressure (GPa) | Largest force (eV/Å) |
| --- | --- | --- | --- | --- | --- | --- | --- | --- |
| VASP | r2scan+rvv10 (spin) | 500 | Cu2O2 | 10.677 | 42 | −35.73753 |  | 0.0055 |
| VASP | r2scan+rvv10 (spin) | 600 | Cu2O2 | 10.638 | 57 | −35.72753 | −0.049 | 0.0028 |
| VASP | r2scan+rvv10 | 500 | Cu2O2 | 10.638 | 86 | −35.61277 |  | 0.0047 |
| VASP | r2scan+rvv10 (spin) | 500 | Cu2O2 | 10.638 | 86 | −35.73979 |  | 0.0046 |
| VASP | r2scan+rvv10 (spin) | 500 | Cu2O2 | 10.638 | 86 | −35.78829 |  | 0.0045 |
| VASP | r2scan+rvv10 (spin) | 500 | Cu4O4 | 10.638 | 48 | −71.57899 |  | 0.0021 |
| VASP | r2scan+rvv10 (spin) | 500 | Cu4O4 | 10.638 | 48 | −71.57279 |  | 0.0023 |
| VASP | r2scan+rvv10 (spin) | 500 | Cu4O4 | 10.638 | 50 | −71.60525 |  | 0.1669 |
| VASP | r2scan+rvv10 (spin) | 500 | Cu2O2 | 10.638 | 95 | −35.73916 |  | 0.0037 |
| VASP | r2scan+rvv10 (spin) | 500 | Cu8O8 | 10.638 | 24 | −143.19534 |  | 0.0030 |
| VASP | r2scan+rvv10 (spin) | 500 | Cu4O4 | 10.638 | 44 | −71.63954 |  | 0.0031 |
| VASP | r2scan+rvv10 (spin) | 500 | Cu2O2 | 10.638 | 88 | −35.73871 |  | 0.0046 |
| VASP | r2scan+rvv10 (spin) | 600 | Cu4O4 | 10.655 | 21 | −71.61344 | 0.154 | 0.0060 |
| VASP | r2scan+rvv10 | 600 | Cu2O2 | 10.624 | 57 | −35.60777 | −0.078 | 0.0116 |
| VASP | r2scan+rvv10 (spin) | 600 | Cu4O4 | 10.655 | 58 | −71.61342 | −0.013 | 0.0072 |
| VASP | r2scan+rvv10 | 600 | Cu2O2 | 10.624 | 728 | −35.60752 | −0.036 | 0.0120 |
| VASP | r2scan+rvv10 (spin) | 500 | Fe4O6 | 10.229 | 13 | −111.10627 |  | 0.0813 |
| VASP | r2scan+rvv10 (spin) | 600 | Fe4O6 | 10.246 | 13 | −111.38241 | 0.034 | 0.0098 |
| VASP | r2scan+rvv10 (spin) | 600 | Fe4O6 | 10.246 | 32 | −111.38109 | 0.055 | 0.0086 |
| VASP | r2scan+rvv10 | 500 | Fe4O6 | 10.246 | 16 | −105.29648 |  | 0.7255 |
| VASP | r2scan+rvv10 (spin) | 500 | Fe4O6 | 10.246 | 16 | −111.11300 |  | 0.0346 |
| VASP | r2scan+rvv10 (spin) | 500 | Fe4O6 | 10.246 | 16 | −112.62834 |  | 0.1561 |
| VASP | r2scan+rvv10 (spin) | 500 | Fe4O6 | 10.246 | 16 | −112.04522 |  | 0.2170 |
| VASP | r2scan+rvv10 (spin) | 500 | Fe4O6 | 10.246 | 16 | −111.85768 |  | 0.4342 |
| VASP | r2scan+rvv10 (spin) | 500 | Fe8O12 | 10.246 | 20 | −223.94568 |  | 0.2150 |
| VASP | r2scan+rvv10 (spin) | 500 | Fe8O12 | 10.246 | 20 | −224.32247 |  | 0.3780 |
| VASP | r2scan+rvv10 (spin) | 600 | Fe4O6 | 9.866 | 6 | −113.00786 | 0.120 | 0.0028 |
| VASP | r2scan+rvv10 (spin) | 500 | Ni1O1 | 9.161 | 16 | −20.39771 |  | 0.0000 |
| VASP | r2scan+rvv10 (spin) | 600 | Ni1O1 | 9.091 | 16 | −20.42537 | 0.344 | 0.0000 |
| VASP | r2scan+rvv10 (spin) | 600 | Ni1O1 | 9.091 | 104 | −20.42624 | 0.344 | 0.0000 |
| VASP | r2scan+rvv10 | 500 | Ni1O1 | 9.091 | 22 | −19.47187 |  | 0.0000 |
| VASP | r2scan+rvv10 (spin) | 500 | Ni1O1 | 9.091 | 22 | −20.39889 |  | 0.0000 |
| VASP | r2scan+rvv10 (spin) | 500 | Ni2O2 | 9.091 | 32 | −40.75053 |  | 0.0000 |
| VASP | r2scan+rvv10 (spin) | 500 | Ni2O2 | 9.091 | 35 | −41.13368 |  | 0.0000 |
| VASP | r2scan+rvv10 (spin) | 500 | Ni1O1 | 9.091 | 29 | −20.39901 |  | 0.0000 |
| VASP | r2scan+rvv10 (spin) | 500 | Ni4O4 | 9.091 | 21 | −81.77634 |  | 0.0000 |
| VASP | r2scan+rvv10 (spin) | 500 | Ni4O4 | 9.091 | 24 | −81.82635 |  | 0.0528 |
| VASP | r2scan+rvv10 (spin) | 600 | Ni2O2 | 8.925 | 16 | −41.18901 | 0.461 | 0.0000 |
| VASP | r2scan+rvv10 (spin) | 500 | Fe1Ni1 | 11.141 | 30 | −27.74174 |  | 0.0000 |
| VASP | r2scan+rvv10 (spin) | 600 | Fe1Ni1 | 10.987 | 90 | −27.83966 | 0.120 | 0.0000 |
| VASP | r2scan+rvv10 | 500 | Fe1Ni1 | 10.987 | 168 | −26.35287 |  | 0.0000 |
| VASP | r2scan+rvv10 (spin) | 500 | Fe1Ni1 | 10.987 | 168 | −27.74136 |  | 0.0000 |
| VASP | r2scan+rvv10 (spin) | 500 | Fe2Ni2 | 10.987 | 100 | −54.21282 |  | 0.0000 |
| VASP | r2scan+rvv10 (spin) | 500 | Fe1Ni1 | 10.987 | 180 | −27.74056 |  | 0.0000 |
| VASP | r2scan+rvv10 (spin) | 500 | Fe2Ni2 | 10.987 | 105 | −54.93056 |  | 0.0000 |
| VASP | r2scan+rvv10 (spin) | 500 | Fe1Ni1 | 10.987 | 189 | −27.74036 |  | 0.0000 |
| VASP | r2scan+rvv10 (spin) | 500 | Fe2Ni2 | 10.987 | 180 | −54.83879 |  | 0.0000 |
| VASP | r2scan+rvv10 (spin) | 500 | Fe2Ni2 | 10.987 | 100 | −54.72239 |  | 0.0000 |
| VASP | r2scan+rvv10 (spin) | 500 | Fe1Ni1 | 10.987 | 195 | −27.74266 |  | 0.0000 |
| VASP | r2scan+rvv10 (spin) | 500 | Fe2Ni2 | 10.987 | 185 | −54.53595 |  | 0.0000 |
| VASP | r2scan+rvv10 (spin) | 500 | Fe1Ni1 | 10.987 | 205 | −27.74255 |  | 0.0000 |
| VASP | r2scan+rvv10 (spin) | 600 | Fe1Ni1 | 10.987 | 432 | −27.83192 | 0.425 | 0.0000 |
| VASP | r2scan+rvv10 (spin) | 500 | Fe8Ni1 | 11.625 | 15 | −134.06046 |  | 0.2262 |
| VASP | r2scan+rvv10 (spin) | 600 | Fe8Ni1 | 11.314 | 15 | −134.66586 | −0.187 | 0.0017 |
| VASP | r2scan+rvv10 | 500 | Fe8Ni1 | 11.314 | 48 | −124.21029 |  | 0.2858 |
| VASP | r2scan+rvv10 (spin) | 500 | Fe8Ni1 | 11.314 | 48 | −134.19107 |  | 0.1439 |
| VASP | r2scan+rvv10 (spin) | 500 | Fe8Ni1 | 11.314 | 48 | −131.32567 |  | 0.8803 |
| VASP | r2scan+rvv10 (spin) | 500 | Fe8Ni1 | 11.314 | 48 | −134.19107 |  | 0.1433 |
| VASP | r2scan+rvv10 (spin) | 500 | Fe8Ni1 | 11.314 | 104 | −131.21030 |  | 0.7960 |
| VASP | r2scan+rvv10 (spin) | 500 | Fe8Ni1 | 11.314 | 48 | −131.32567 |  | 0.8804 |
| VASP | r2scan+rvv10 (spin) | 500 | Fe16Ni2 | 11.314 | 34 | −263.83686 |  | 0.5930 |
| VASP | r2scan+rvv10 (spin) | 500 | Fe8Ni1 | 11.314 | 49 | −134.16825 |  | 0.1531 |
| VASP | r2scan+rvv10 (spin) | 500 | Fe16Ni2 | 11.314 | 34 | −263.83662 |  | 0.5955 |
| VASP | r2scan+rvv10 (spin) | 500 | Fe16Ni2 | 11.314 | 34 | −257.30094 |  | 0.3956 |
| VASP | r2scan+rvv10 (spin) | 600 | Fe8Ni1 | 11.314 | 78 | −134.72315 | 2.315 | 0.1279 |
| VASP | r2scan+rvv10 (spin) | 600 | Fe8Ni1 | 11.440 | 78 | −134.73350 | 0.096 | 0.0110 |
| VASP | r2scan+rvv10 (spin) | 500 | Fe1Ni3 | 10.813 | 10 | −52.76735 |  | 0.0000 |
| VASP | r2scan+rvv10 (spin) | 600 | Fe1Ni3 | 10.695 | 19 | −52.90986 | 0.024 | 0.0000 |
| VASP | r2scan+rvv10 | 500 | Fe1Ni3 | 10.695 | 35 | −50.69726 |  | 0.0000 |
| VASP | r2scan+rvv10 (spin) | 500 | Fe1Ni3 | 10.695 | 35 | −52.76641 |  | 0.0000 |
| VASP | r2scan+rvv10 (spin) | 500 | Fe2Ni6 | 10.695 | 20 | −104.38505 |  | 0.0000 |
| VASP | r2scan+rvv10 (spin) | 500 | Fe1Ni3 | 10.695 | 40 | −52.76762 |  | 0.0000 |
| VASP | r2scan+rvv10 (spin) | 500 | Fe2Ni6 | 10.695 | 56 | −104.63526 |  | 0.0000 |
| VASP | r2scan+rvv10 (spin) | 500 | Fe1Ni3 | 10.695 | 44 | −52.76499 |  | 0.0000 |
| VASP | r2scan+rvv10 (spin) | 500 | Fe2Ni6 | 10.695 | 58 | −104.51468 |  | 0.0000 |
| VASP | r2scan+rvv10 (spin) | 600 | Fe1Ni3 | 10.695 | 110 | −52.90648 | 0.430 | 0.0000 |
| VASP | r2scan+rvv10 (spin) | 500 | Fe1Ni1 | 11.178 | 42 | −27.74071 |  | 0.0000 |
| VASP | r2scan+rvv10 (spin) | 600 | Fe1Ni1 | 10.997 | 144 | −27.83958 | −0.057 | 0.0000 |
| VASP | r2scan+rvv10 | 500 | Fe1Ni1 | 10.997 | 288 | −26.35135 |  | 0.0000 |
| VASP | r2scan+rvv10 (spin) | 500 | Fe1Ni1 | 10.997 | 288 | −27.74130 |  | 0.0000 |
| VASP | r2scan+rvv10 (spin) | 500 | Fe2Ni2 | 10.997 | 164 | −54.20929 |  | 0.0000 |
| VASP | r2scan+rvv10 (spin) | 500 | Fe1Ni1 | 10.997 | 292 | −27.74047 |  | 0.0000 |
| VASP | r2scan+rvv10 (spin) | 500 | Fe2Ni2 | 10.997 | 182 | −54.93259 |  | 0.0000 |
| VASP | r2scan+rvv10 (spin) | 500 | Fe1Ni1 | 10.997 | 323 | −27.74256 |  | 0.0000 |
| VASP | r2scan+rvv10 (spin) | 500 | Fe2Ni2 | 10.997 | 264 | −54.83683 |  | 0.0000 |
| VASP | r2scan+rvv10 (spin) | 500 | Fe2Ni2 | 10.997 | 166 | −54.71769 |  | 0.0000 |
| VASP | r2scan+rvv10 (spin) | 500 | Fe2Ni2 | 10.997 | 294 | −54.53570 |  | 0.0000 |
| VASP | r2scan+rvv10 (spin) | 500 | Fe1Ni1 | 10.997 | 333 | −27.74263 |  | 0.0000 |
| VASP | r2scan+rvv10 (spin) | 600 | Fe1Ni1 | 10.997 | 737 | −27.83186 | 0.133 | 0.0000 |
| VASP | r2scan+rvv10 (spin) | 500 | Ni5Fe3 | 11.006 | 14 | −108.21741 |  | 0.0941 |
| VASP | r2scan+rvv10 (spin) | 600 | Ni5Fe3 | 10.883 | 24 | −108.47200 | −0.023 | 0.0128 |
| VASP | r2scan+rvv10 | 500 | Ni5Fe3 | 10.883 | 63 | −103.43858 |  | 0.8440 |
| VASP | r2scan+rvv10 (spin) | 500 | Ni5Fe3 | 10.883 | 63 | −108.14047 |  | 0.0145 |
| VASP | r2scan+rvv10 (spin) | 500 | Ni5Fe3 | 10.883 | 63 | −108.14047 |  | 0.0181 |
| VASP | r2scan+rvv10 (spin) | 500 | Ni5Fe3 | 10.883 | 63 | −106.99982 |  | 0.2844 |
| VASP | r2scan+rvv10 (spin) | 500 | Ni5Fe3 | 10.883 | 63 | −107.05739 |  | 0.2333 |
| VASP | r2scan+rvv10 (spin) | 500 | Ni10Fe6 | 10.883 | 39 | −214.56436 |  | 0.1773 |
| VASP | r2scan+rvv10 (spin) | 500 | Ni5Fe3 | 10.883 | 63 | −108.16432 |  | 0.0132 |
| VASP | r2scan+rvv10 (spin) | 500 | Ni10Fe6 | 10.883 | 57 | −214.15906 |  | 0.2400 |
| VASP | r2scan+rvv10 (spin) | 500 | Ni5Fe3 | 10.883 | 74 | −108.14203 |  | 0.0255 |
| VASP | r2scan+rvv10 (spin) | 500 | Ni10Fe6 | 10.883 | 36 | −214.08559 |  | 0.4189 |
| VASP | r2scan+rvv10 (spin) | 500 | Ni10Fe6 | 10.883 | 60 | −213.91247 |  | 0.3957 |
| VASP | r2scan+rvv10 (spin) | 500 | Ni5Fe3 | 10.883 | 76 | −108.14612 |  | 0.0234 |
| VASP | r2scan+rvv10 (spin) | 500 | Ni10Fe6 | 10.883 | 38 | −213.90342 |  | 0.2705 |
| VASP | r2scan+rvv10 (spin) | 600 | Ni5Fe3 | 10.883 | 97 | −108.47321 | −0.050 | 0.0107 |
| VASP | r2scan+rvv10 (spin) | 500 | Fe7Ni1 | 11.604 | 8 | −119.01805 |  | 0.0000 |
| VASP | r2scan+rvv10 (spin) | 600 | Fe7Ni1 | 11.485 | 10 | −119.44131 | 0.221 | 0.0000 |
| VASP | r2scan+rvv10 | 500 | Fe7Ni1 | 11.485 | 20 | −109.80373 |  | 0.0000 |
| VASP | r2scan+rvv10 (spin) | 500 | Fe7Ni1 | 11.485 | 20 | −118.94955 |  | 0.0000 |
| VASP | r2scan+rvv10 (spin) | 500 | Fe7Ni1 | 11.485 | 20 | −114.26753 |  | 0.0000 |
| VASP | r2scan+rvv10 (spin) | 500 | Fe7Ni1 | 11.485 | 20 | −118.94956 |  | 0.0000 |
| VASP | r2scan+rvv10 (spin) | 500 | Fe7Ni1 | 11.485 | 100 | −115.99960 |  | 0.0000 |
| VASP | r2scan+rvv10 (spin) | 500 | Fe7Ni1 | 11.485 | 40 | −117.37112 |  | 0.0000 |
| VASP | r2scan+rvv10 (spin) | 500 | Fe14Ni2 | 11.485 | 14 | −232.94704 |  | 0.2800 |
| VASP | r2scan+rvv10 (spin) | 500 | Fe7Ni1 | 11.485 | 22 | −118.97156 |  | 0.0000 |
| VASP | r2scan+rvv10 (spin) | 500 | Fe14Ni2 | 11.485 | 24 | −233.27320 |  | 0.6652 |
| VASP | r2scan+rvv10 (spin) | 600 | Fe7Ni1 | 11.485 | 29 | −119.43291 | −0.558 | 0.0000 |
| VASP | r2scan+rvv10 (spin) | 500 | Cu2O2 | 10.639 | 27 | −35.74220 |  | 0.0000 |
| VASP | r2scan+rvv10 (spin) | 600 | Cu2O2 | 10.641 | 42 | −35.72756 | 0.002 | 0.0000 |
| VASP | r2scan+rvv10 | 500 | Cu2O2 | 10.641 | 62 | −35.61375 |  | 0.0000 |
| VASP | r2scan+rvv10 (spin) | 500 | Cu2O2 | 10.641 | 62 | −35.74087 |  | 0.0000 |
| VASP | r2scan+rvv10 (spin) | 500 | Cu2O2 | 10.641 | 62 | −35.78934 |  | 0.0000 |
| VASP | r2scan+rvv10 (spin) | 500 | Cu4O4 | 10.641 | 36 | −71.57478 |  | 0.0000 |
| VASP | r2scan+rvv10 (spin) | 500 | Cu4O4 | 10.641 | 48 | −71.60812 |  | 0.1668 |
| VASP | r2scan+rvv10 (spin) | 500 | Cu2O2 | 10.641 | 80 | −35.74063 |  | 0.0000 |
| VASP | r2scan+rvv10 (spin) | 500 | Cu4O4 | 10.641 | 32 | −71.64009 |  | 0.0002 |
| VASP | r2scan+rvv10 (spin) | 500 | Cu2O2 | 10.641 | 64 | −35.73967 |  | 0.0000 |
| VASP | r2scan+rvv10 (spin) | 500 | Cu8O8 | 10.641 | 18 | −143.19284 |  | 0.0000 |
| VASP | r2scan+rvv10 (spin) | 600 | Cu4O4 | 10.660 | 17 | −71.61243 | −0.337 | 0.0032 |
| VASP | r2scan+rvv10 | 600 | Cu2O2 | 10.621 | 42 | −35.60785 | −0.045 | 0.0000 |
| VASP | r2scan+rvv10 | 600 | Cu2O2 | 10.621 | 392 | −35.60747 | −0.023 | 0.0000 |

Further known sources of error: the choice of spin order or orbital filling.
